# A set of vacancies for F1-1: Y12ZnSn4

Its self-consistent runs, the preliminary ones and those for corrections included. Energies and band edges depend on the cutoff and k-points, and different programs and functionals share no zero
| Program | Functional | Cutoff (eV) | Cell | Å³/atom | k-points | Energy (eV) | Pressure (GPa) | Largest force (eV/Å) |
| --- | --- | --- | --- | --- | --- | --- | --- | --- |
| Our DFT code | r2scan+rvv10 | 500 | Y12Zn1Sn4 | 28.769 | 9 | −73779.66858 | −0.105 | 0.0418 |
| Our DFT code | r2scan+rvv10 | 500 | Y12Zn1Sn4 | 28.722 | 27 | −73779.66462 | −0.005 | 0.0037 |
| Our DFT code | r2scan+rvv10 | 500 | Y12Zn1Sn4 | 28.722 | 60 | −73779.66636 | −0.007 | 0.0058 |
| Our DFT code | r2scan+rvv10 | 500 | Y35Zn3Sn12 | 29.296 | 8 | −217478.73915 | −0.367 | 0.0096 |
| Our DFT code | r2scan+rvv10 | 500 | Y35Zn3Sn12 | 29.296 | 8 | −217478.54369 | −0.310 | 0.0148 |
| Our DFT code | r2scan+rvv10 | 500 | Y35Zn3Sn12 | 29.296 | 6 | −217478.35728 | −0.246 | 0.0201 |
| Our DFT code | r2scan+rvv10 | 500 | Y12Zn1Sn4 | 28.722 | 86 | −73779.66816 | 0.005 | 0.0110 |
| Our DFT code | r2scan+rvv10 | 500 | Y12Zn1Sn4 | 28.722 | 32 | −73779.66743 |  |  |
| Our DFT code | r2scan+rvv10 | 500 | Y12Zn1Sn4 | 28.722 | 15 | −73779.66586 | 0.006 | 0.0127 |
| Our DFT code | r2scan+rvv10 | 500 | Y35Zn3Sn12 | 29.296 | 52 | −217478.74980 | −0.368 | 0.0171 |
| Our DFT code | r2scan+rvv10 | 500 | Y36Zn3Sn12 | 28.722 | 8 | −221338.99776 | 0.001 | 0.0065 |
| Our DFT code | r2scan+rvv10 | 500 | Y36Zn2Sn12 | 29.296 | 6 | −218012.90763 | −0.015 | 0.0182 |
| Our DFT code | r2scan+rvv10 | 500 | Y36Zn2Sn12 | 29.296 | 31 | −218012.91834 | −0.015 | 0.0197 |
| Our DFT code | r2scan+rvv10 | 500 | Y36Zn3Sn12 | 28.722 | 6 | −221338.99778 | −0.000 | 0.0099 |
| Our DFT code | r2scan+rvv10 | 500 | Y36Zn3Sn11 | 29.296 | 6 | −215299.47628 | −0.603 | 0.0089 |
| Our DFT code | r2scan+rvv10 | 500 | Y36Zn3Sn11 | 29.296 | 6 | −215299.47669 | −0.605 | 0.0057 |
| Our DFT code | r2scan+rvv10 | 500 | Y36Zn3Sn11 | 29.296 | 31 | −215299.48250 | −0.607 | 0.0144 |
| Our DFT code | r2scan+rvv10 | 500 | Y36Zn3Sn12 | 28.722 | 6 | −221338.99761 | 0.001 | 0.0123 |

Further known sources of error: forms, sites, paths or phases that the search missed.
